# A pull to the peak of the stress for S4: Sn2B2OF8

Its self-consistent runs. A gap that is reported also takes in k-points off these meshes
| Program | Functional | Cutoff (eV) | Cell | Å³/atom | k-points | Energy (eV) | Band edges on its mesh (eV) | Pressure (GPa) | Largest force (eV/Å) |
| --- | --- | --- | --- | --- | --- | --- | --- | --- | --- |
| Our DFT code | r2scan+rvv10 | 500 | Sn4B4O2F16 | 12.704 | 26 | −38878.84013 | 3.7908 8.5136 | −0.083 | 0.0018 |
| Our DFT code | r2scan+rvv10 | 500 | Sn4B4O2F16 | 12.831 | 26 | −38878.83746 | 3.6581 8.3948 | −0.260 | 0.0011 |
| Our DFT code | r2scan+rvv10 | 500 | Sn4B4O2F16 | 12.831 | 26 | −38878.83222 | 3.6454 8.3695 | −0.435 | 0.0009 |
| Our DFT code | r2scan+rvv10 | 500 | Sn4B4O2F16 | 12.703 | 26 | −38878.83891 | 3.8014 8.5224 | −0.047 | 0.0019 |
| Our DFT code | r2scan+rvv10 | 500 | Sn4B4O2F16 | 12.703 | 26 | −38878.83588 | 3.7841 8.5329 | −0.033 | 0.0022 |
| Our DFT code | r2scan+rvv10 | 500 | Sn4B4O2F16 | 12.703 | 26 | −38878.83691 | 3.7914 8.5023 | −0.124 | 0.0008 |
| Our DFT code | r2scan+rvv10 | 500 | Sn4B4O2F16 | 12.705 | 26 | −38878.84048 | 3.7929 8.5144 | −0.079 | 0.0017 |
| Our DFT code | r2scan+rvv10 | 500 | Sn4B4O2F16 | 12.865 | 26 | −38878.80376 | 3.6211 8.4132 | −0.177 | 0.0013 |
| Our DFT code | r2scan+rvv10 | 500 | Sn4B4O2F16 | 12.920 | 26 | −38878.80564 | 3.5523 8.3542 | −0.313 | 0.0018 |
| Our DFT code | r2scan+rvv10 | 500 | Sn4B4O2F16 | 12.913 | 26 | −38878.80564 | 3.5602 8.3617 | −0.292 | 0.0008 |
| Our DFT code | r2scan+rvv10 | 500 | Sn4B4O2F16 | 13.176 | 26 | −38878.71181 | 3.2785 8.1833 | −0.360 | 0.0019 |
| Our DFT code | r2scan+rvv10 | 500 | Sn4B4O2F16 | 13.240 | 26 | −38878.71299 | 3.2101 8.1169 | −0.471 | 0.0013 |
| Our DFT code | r2scan+rvv10 | 500 | Sn4B4O2F16 | 13.239 | 26 | −38878.71307 | 3.2099 8.1192 | −0.467 | 0.0018 |
| Our DFT code | r2scan+rvv10 | 500 | Sn4B4O2F16 | 13.553 | 26 | −38878.59292 | 2.8945 7.8781 | −0.457 | 0.0016 |
| Our DFT code | r2scan+rvv10 | 500 | Sn4B4O2F16 | 13.604 | 26 | −38878.59492 | 2.8389 7.8318 | −0.533 | 0.0019 |
| Our DFT code | r2scan+rvv10 | 500 | Sn4B4O2F16 | 13.602 | 26 | −38878.59536 | 2.8370 7.8349 | −0.529 | 0.0013 |
| Our DFT code | r2scan+rvv10 | 500 | Sn4B4O2F16 | 13.597 | 26 | −38878.59552 | 2.8413 7.8411 | −0.519 | 0.0014 |
| Our DFT code | r2scan+rvv10 | 500 | Sn4B4O2F16 | 13.941 | 26 | −38878.47797 | 2.5146 7.6016 | −0.472 | 0.0010 |
| Our DFT code | r2scan+rvv10 | 500 | Sn4B4O2F16 | 13.932 | 26 | −38878.48331 | 2.5165 7.6080 | −0.467 | 0.0019 |
| Our DFT code | r2scan+rvv10 | 500 | Sn4B4O2F16 | 13.888 | 26 | −38878.48800 | 2.5471 7.6432 | −0.416 | 0.0017 |
| Our DFT code | r2scan+rvv10 | 500 | Sn4B4O2F16 | 13.881 | 26 | −38878.48878 | 2.5513 7.6515 | −0.419 | 0.0026 |
| Our DFT code | r2scan+rvv10 | 500 | Sn4B4O2F16 | 13.846 | 26 | −38878.49044 | 2.5768 7.6910 | −0.397 | 0.0020 |
| Our DFT code | r2scan+rvv10 | 500 | Sn4B4O2F16 | 13.829 | 26 | −38878.49105 | 2.5917 7.7088 | −0.375 | 0.0017 |
| Our DFT code | r2scan+rvv10 | 500 | Sn4B4O2F16 | 13.828 | 26 | −38878.49113 | 2.5922 7.7090 | −0.373 | 0.0014 |
| Our DFT code | r2scan+rvv10 | 500 | Sn4B4O2F16 | 13.420 | 26 | −38878.65557 | 3.0205 7.9750 | −0.510 | 0.0017 |
| Our DFT code | r2scan+rvv10 | 500 | Sn4B4O2F16 | 13.413 | 26 | −38878.65556 | 3.0293 7.9818 | −0.499 | 0.0023 |
| Our DFT code | r2scan+rvv10 | 500 | Sn4B4O2F16 | 13.771 | 26 | −38878.53579 | 2.6717 7.7168 | −0.503 | 0.0017 |
| Our DFT code | r2scan+rvv10 | 500 | Sn4B4O2F16 | 13.764 | 26 | −38878.53703 | 2.6749 7.7262 | −0.490 | 0.0020 |
| Our DFT code | r2scan+rvv10 | 500 | Sn4B4O2F16 | 13.763 | 26 | −38878.53737 | 2.6731 7.7250 | −0.489 | 0.0015 |
| Our DFT code | r2scan+rvv10 | 500 | Sn4B4O2F16 | 13.681 | 26 | −38878.56595 | 2.7556 7.7836 | −0.505 | 0.0022 |
